# Searches of neighbouring compositions: Bi3SbW3I32

DFT here is VASP in r²SCAN+rVV10. “The potential” is a learned interatomic potential.

Bi2SbWI17, as DFT relaxed it:
P-1; a 10.706, b 12.027, c 14.854, α 74.2, β 85.7, γ 72.0
Bi 2i 0.908 0.568 0.118
Bi 2i 0.115 0.437 0.388
Sb 2i 0.510 0.174 0.402
W 2i 0.518 0.879 0.042
I 2i 0.794 0.139 0.463
I 2i 0.945 0.039 0.286
I 2i 0.317 0.801 0.357
I 2i 0.753 0.837 0.128
I 2i 0.628 0.567 0.545
I 2i 0.168 0.573 0.184
I 2i 0.975 0.689 0.422
I 2i 0.560 0.297 0.222
I 2i 0.696 0.147 0.020
I 2i 0.992 0.320 0.083
I 2i 0.064 0.965 0.132
I 2i 0.236 0.189 0.345
I 2i 0.470 0.706 0.214
I 2i 0.834 0.454 0.311
I 2i 0.604 0.936 0.375
I 2i 0.392 0.048 0.131
I 2i 0.634 0.634 0.019
Bi has 6 I at 2.98–3.22 Å; Sb has 5 I at 2.79–3.28 Å; W has 6 I at 2.66–2.94 Å; I–I contacts of 2.76–3.03 Å; W–W contacts of 2.75 Å.

The relaxation of Bi2SbWI17 on the coarser k-mesh, printed by the script:
step    energy/eV  volume/Å³  force/(eV/Å)  pressure/GPa  cycles
   1  -1226.79435   1680.648        0.5759          0.76      20
   2  -1226.83745   1714.477         0.621         0.514      14
   3  -1226.90937   1754.567        0.5042         0.144      13
   4  -1227.00064   1748.351        0.2476        -0.077      12
   5  -1227.01003   1745.784        0.1279         0.006      13
   6  -1227.01608   1747.492        0.0636         0.026      12
   7  -1227.01705   1750.511        0.0564        -0.021      13
   8  -1227.01755   1750.097        0.0074         -0.01      17

VASP's OSZICAR for Bi2SbWI17, on the final 3×2×2 k-mesh:
       N       E                     dE             d eps       ncg     rms          rms(c)
DAV:   1    -0.122727571689E+04   -0.12273E+04   -0.93571E+00  5800   0.113E+01    0.411E+01
DAV:   2    -0.122796748406E+04   -0.69177E+00   -0.29416E+00  6648   0.608E+00    0.300E+01
DAV:   3    -0.123404956038E+04   -0.60821E+01   -0.84494E+00  5960   0.803E+00    0.213E+01
DAV:   4    -0.122649490358E+04    0.75547E+01   -0.72380E+00  6352   0.865E+00    0.428E+00
DAV:   5    -0.122700621018E+04   -0.51131E+00   -0.19406E+00  6048   0.366E+00    0.310E+00
DAV:   6    -0.122701197204E+04   -0.57619E-02   -0.44669E-01  6520   0.170E+00    0.184E+00
DAV:   7    -0.122700305256E+04    0.89195E-02   -0.73871E-02  6592   0.988E-01    0.162E+00
DAV:   8    -0.122699223358E+04    0.10819E-01   -0.96617E-03  6416   0.364E-01    0.110E+00
DAV:   9    -0.122697098785E+04    0.21246E-01   -0.31486E-02  6280   0.651E-01    0.720E-01
DAV:  10    -0.122697324393E+04   -0.22561E-02   -0.35404E-02  6248   0.375E-01    0.575E-01
DAV:  11    -0.122697361765E+04   -0.37372E-03   -0.30404E-03  6256   0.228E-01    0.560E-01
DAV:  12    -0.122697361130E+04    0.63470E-05   -0.14561E-04  5624   0.553E-02    0.545E-01
DAV:  13    -0.122697353020E+04    0.81095E-04   -0.86495E-05  4472   0.377E-02    0.493E-01
DAV:  14    -0.122697348625E+04    0.43956E-04   -0.11654E-03  4728   0.835E-02    0.612E-01
DAV:  15    -0.122697347813E+04    0.81167E-05   -0.19468E-04  5920   0.502E-02    0.584E-01
DAV:  16    -0.122697347776E+04    0.36728E-06   -0.21336E-05  2960   0.246E-02
   1 F= -.12269735E+04 E0= -.12269735E+04  d E =-.606812E-15

BiSbW2I20, as DFT relaxed it:
P1; a 9.842, b 13.743, c 15.049, α 98.2, β 103.4, γ 97.2
Bi 0.370 0.700 0.370
Bi 0.370 0.704 0.880
Sb 0.631 0.297 0.120
Sb 0.636 0.297 0.627
W 0.235 0.186 0.398
W 0.795 0.810 0.101
W 0.214 0.193 0.905
W 0.774 0.816 0.606
I 0.000 0.054 0.379
I 0.911 0.758 0.256
I 0.109 0.248 0.247
I 0.005 0.956 0.118
I 0.366 0.060 0.320
I 0.642 0.933 0.171
I 0.906 0.683 0.999
I 0.097 0.320 0.003
I 0.340 0.141 0.076
I 0.671 0.863 0.431
I 0.150 0.543 0.372
I 0.727 0.250 0.299
I 0.270 0.749 0.189
I 0.841 0.457 0.126
I 0.425 0.448 0.208
I 0.667 0.562 0.348
I 0.754 0.152 0.029
I 0.262 0.857 0.466
I 0.566 0.659 0.072
I 0.447 0.337 0.431
I 0.995 0.048 0.884
I 0.896 0.751 0.755
I 0.095 0.242 0.746
I 0.003 0.949 0.623
I 0.361 0.067 0.831
I 0.639 0.941 0.683
I 0.906 0.679 0.503
I 0.099 0.322 0.500
I 0.337 0.138 0.570
I 0.664 0.862 0.925
I 0.151 0.540 0.877
I 0.729 0.255 0.805
I 0.274 0.753 0.696
I 0.844 0.454 0.628
I 0.335 0.441 0.654
I 0.577 0.555 0.797
I 0.741 0.147 0.533
I 0.238 0.857 0.968
I 0.557 0.666 0.572
I 0.438 0.343 0.932
Bi has 5 or 6 I at 2.87–3.37 Å; Sb has 5 I at 2.78–3.30 Å; W has 6 I at 2.59–2.89 Å; I–I contacts of 2.90–3.00 Å.

The relaxation of BiSbW2I20 on the coarser k-mesh, printed by the script:
step    energy/eV  volume/Å³  force/(eV/Å)  pressure/GPa  cycles
   1  -1360.36813   1846.486        0.2865         0.928      17
   2  -1360.49692   1883.661        0.2627         0.641      18
   3  -1360.63143   1913.604        0.1082         0.259      18
   4  -1360.66006   1944.769        0.0339        -0.017      15
   5  -1360.88213   1944.769        0.2059         -0.06      19
   6  -1360.87146   1906.129        0.2032         0.165      14
   7  -1360.90461   1935.634        0.0646        -0.023      14
   8  -1360.90986   1932.909        0.0386         0.002      17

VASP's OSZICAR for BiSbW2I20, on the final 3×2×2 k-mesh:
       N       E                     dE             d eps       ncg     rms          rms(c)
DAV:   1    -0.136455562003E+04   -0.13646E+04   -0.11195E+01  6112   0.124E+01    0.735E+01
DAV:   2    -0.136529613001E+04   -0.74051E+00   -0.51563E+00  6304   0.977E+00    0.356E+01
DAV:   3    -0.137917642864E+04   -0.13880E+02   -0.11503E+01  6736   0.177E+01    0.469E+01
DAV:   4    -0.136286868000E+04    0.16308E+02   -0.15648E+01  6784   0.104E+01    0.114E+01
DAV:   5    -0.136118611256E+04    0.16826E+01   -0.30693E+00  6816   0.447E+00    0.619E+00
DAV:   6    -0.136099254883E+04    0.19356E+00   -0.13322E+00  7296   0.247E+00    0.360E+00
DAV:   7    -0.136092418638E+04    0.68362E-01   -0.19807E-01  7680   0.146E+00    0.404E+00
DAV:   8    -0.136091531961E+04    0.88668E-02   -0.95867E-02  7224   0.803E-01    0.166E+00
DAV:   9    -0.136093973790E+04   -0.24418E-01   -0.14675E-02  6792   0.447E-01    0.143E+00
DAV:  10    -0.136091001148E+04    0.29726E-01   -0.86817E-03  6792   0.334E-01    0.735E-01
DAV:  11    -0.136090850251E+04    0.15090E-02   -0.23082E-02  7368   0.329E-01    0.585E-01
DAV:  12    -0.136090975764E+04   -0.12551E-02   -0.58359E-03  6816   0.190E-01    0.327E-01
DAV:  13    -0.136090997789E+04   -0.22025E-03   -0.36000E-04  7080   0.985E-02    0.170E-01
DAV:  14    -0.136090991983E+04    0.58063E-04   -0.55673E-05  4312   0.226E-02    0.156E-01
DAV:  15    -0.136090984407E+04    0.75758E-04   -0.22080E-04  6336   0.544E-02    0.198E-01
DAV:  16    -0.136090986220E+04   -0.18130E-04   -0.14096E-04  4960   0.328E-02    0.984E-02
DAV:  17    -0.136090986356E+04   -0.13574E-05   -0.72345E-06  2664   0.314E-02
   1 F= -.13609099E+04 E0= -.13609099E+04  d E =-.688377E-17

BiSbWI14, as DFT relaxed it:
P1; a 7.209, b 7.232, c 32.221, α 91.4, β 92.9, γ 119.3
Bi 0.771 0.076 0.549
Bi 0.103 0.740 0.548
Sb 0.674 0.830 0.881
Sb 0.195 0.313 0.220
W 0.383 0.347 0.346
W 0.484 0.797 0.755
I 0.745 0.722 0.489
I 0.086 0.390 0.490
I 0.414 0.062 0.490
I 0.353 0.900 0.958
I 0.710 0.501 0.915
I 0.629 0.836 0.011
I 0.008 0.782 0.064
I 0.240 0.308 0.090
I 0.071 0.054 0.388
I 0.703 0.360 0.388
I 0.374 0.667 0.388
I 0.059 0.159 0.918
I 0.007 0.331 0.295
I 0.810 0.985 0.183
I 0.321 0.030 0.290
I 0.790 0.426 0.608
I 0.459 0.749 0.606
I 0.132 0.096 0.608
I 0.254 0.514 0.812
I 0.495 0.478 0.713
I 0.165 0.784 0.712
I 0.515 0.243 0.143
I 0.797 0.089 0.713
I 0.547 0.113 0.811
I 0.860 0.812 0.806
I 0.159 0.642 0.186
I 0.615 0.629 0.289
I 0.860 0.361 0.037
Bi has 6 I at 3.05–3.09 Å; Sb has 3 I at 2.77–2.85 Å; W has 6 I at 2.57–3.06 Å; I–I contacts of 2.77–2.78 Å.

The relaxation of BiSbWI14 on the coarser k-mesh, printed by the script:
step   energy/eV  volume/Å³  force/(eV/Å)  pressure/GPa  cycles
   1  -960.99855   1406.889        0.3732         0.781      22
   2    -961.049   1435.211        0.3709         0.547      16
   3  -961.12975   1454.805        0.1149         0.071      15
   4   -961.1341   1462.272        0.0705        -0.071      13
   5  -961.13771   1461.363          0.02        -0.027      14

VASP's OSZICAR for BiSbWI14, on the final 4×4×1 k-mesh:
       N       E                     dE             d eps       ncg     rms          rms(c)
DAV:   1     0.231709358250E+04    0.23171E+04   -0.12191E+05 14712   0.623E+03
DAV:   2    -0.392579941167E+03   -0.27097E+04   -0.25639E+04 14568   0.130E+03
DAV:   3    -0.967024377667E+03   -0.57444E+03   -0.55259E+03 14600   0.274E+02
DAV:   4    -0.102390764644E+04   -0.56883E+02   -0.55228E+02 14720   0.971E+01
DAV:   5    -0.102745580335E+04   -0.35482E+01   -0.34369E+01 14560   0.244E+01
DAV:   6    -0.102781696307E+04   -0.36116E+00   -0.35241E+00 14672   0.100E+01    0.534E+01
DAV:   7    -0.960430558378E+03    0.67386E+02   -0.18236E+01 12736   0.252E+01    0.549E+01
DAV:   8    -0.961474811798E+03   -0.10443E+01   -0.52277E+00 13920   0.765E+00    0.424E+01
DAV:   9    -0.961166827252E+03    0.30798E+00   -0.16993E+00 13832   0.623E+00    0.281E+01
DAV:  10    -0.961131738628E+03    0.35089E-01   -0.33202E+00 13264   0.733E+00    0.791E+00
DAV:  11    -0.961259941964E+03   -0.12820E+00   -0.98947E-01 12840   0.396E+00    0.653E+00
DAV:  12    -0.961245197005E+03    0.14745E-01   -0.85246E-02 14360   0.136E+00    0.639E+00
DAV:  13    -0.961241355873E+03    0.38411E-02   -0.17593E-02 12880   0.517E-01    0.507E+00
DAV:  14    -0.961235240192E+03    0.61157E-02   -0.43388E-02 13040   0.971E-01    0.283E+00
DAV:  15    -0.961237018357E+03   -0.17782E-02   -0.13058E-02 10912   0.326E-01    0.238E+00
DAV:  16    -0.961237067963E+03   -0.49606E-04   -0.24465E-03 13416   0.274E-01    0.162E+00
DAV:  17    -0.961236361135E+03    0.70683E-03   -0.28585E-03 12000   0.212E-01    0.866E-01
DAV:  18    -0.961236033854E+03    0.32728E-03   -0.26225E-03 13896   0.214E-01    0.429E-01
DAV:  19    -0.961236025049E+03    0.88044E-05   -0.91235E-04 11720   0.908E-02    0.325E-01
DAV:  20    -0.961235958309E+03    0.66741E-04   -0.99629E-05 11256   0.504E-02    0.229E-01
DAV:  21    -0.961235859910E+03    0.98399E-04   -0.37855E-04 11440   0.760E-02    0.502E-02
DAV:  22    -0.961235867457E+03   -0.75473E-05   -0.22664E-04 12768   0.537E-02    0.128E-01
DAV:  23    -0.961235860287E+03    0.71699E-05   -0.28664E-05  6440   0.247E-02
   1 F= -.96123586E+03 E0= -.96123586E+03  d E =-.949836E-13  mag=     1.9993

Bi2Sb2WI22, as DFT relaxed it:
P-1; a 7.059, b 13.187, c 13.251, α 108.8, β 96.2, γ 95.3
Bi 2i 0.518 0.583 0.877
Sb 2i 0.711 0.855 0.155
W 1b 0.000 0.000 0.500
I 2i 0.798 0.368 0.266
I 2i 0.853 0.173 0.485
I 2i 0.183 0.193 0.062
I 2i 0.657 0.872 0.397
I 2i 0.785 0.581 0.094
I 2i 0.359 0.939 0.826
I 2i 0.709 0.436 0.727
I 2i 0.676 0.239 0.928
I 2i 0.125 0.968 0.307
I 2i 0.238 0.435 0.538
I 2i 0.692 0.738 0.635
Bi has 6 I at 2.85–3.39 Å; Sb has 5 I at 2.75–3.29 Å; W has 6 I at 2.65–2.76 Å; I–I contacts of 2.79–3.07 Å.

The relaxation of Bi2Sb2WI22 on the coarser k-mesh, printed by the script:
step   energy/eV  volume/Å³  force/(eV/Å)  pressure/GPa  cycles
   1  -761.24495   1108.256        0.3071         0.763      20
   2  -761.27386   1130.546        0.3006         0.536      15
   3  -761.38854   1135.112        0.1126         0.188      11
   4  -761.40831   1142.499        0.0425        -0.003      16
   5  -761.41156   1142.179        0.0203         -0.03      13
   6  -761.29569   1142.179        0.1325         0.009      28
   7  -761.29016   1165.152        0.1268        -0.159      14
   8  -761.33146   1149.949        0.0394        -0.031      12

VASP's OSZICAR for Bi2Sb2WI22, on the final 4×2×2 k-mesh:
       N       E                     dE             d eps       ncg     rms          rms(c)
DAV:   1    -0.765384480212E+03   -0.76538E+03   -0.17285E+01  5456   0.155E+01    0.358E+01
DAV:   2    -0.764168669359E+03    0.12158E+01   -0.66564E+00  5336   0.104E+01    0.156E+01
DAV:   3    -0.764948705672E+03   -0.78004E+00   -0.12295E+01  6296   0.128E+01    0.264E+01
DAV:   4    -0.761372487468E+03    0.35762E+01   -0.51807E+00  5920   0.801E+00    0.583E+00
DAV:   5    -0.761293688538E+03    0.78799E-01   -0.20827E+00  6016   0.411E+00    0.445E+00
DAV:   6    -0.761355394278E+03   -0.61706E-01   -0.35025E-01  6528   0.216E+00    0.297E+00
DAV:   7    -0.761356060369E+03   -0.66609E-03   -0.32776E-02  6224   0.784E-01    0.205E+00
DAV:   8    -0.761345365209E+03    0.10695E-01   -0.43521E-02  5816   0.606E-01    0.129E+00
DAV:   9    -0.761331204423E+03    0.14161E-01   -0.45836E-02  5392   0.475E-01    0.133E+00
DAV:  10    -0.761334267690E+03   -0.30633E-02   -0.13436E-02  6056   0.387E-01    0.535E-01
DAV:  11    -0.761333217474E+03    0.10502E-02   -0.15141E-03  5576   0.178E-01    0.556E-01
DAV:  12    -0.761332938473E+03    0.27900E-03   -0.79118E-04  4944   0.859E-02    0.431E-01
DAV:  13    -0.761331307748E+03    0.16307E-02   -0.78279E-03  4984   0.194E-01    0.852E-01
DAV:  14    -0.761331967604E+03   -0.65986E-03   -0.43924E-03  6080   0.151E-01    0.811E-01
DAV:  15    -0.761331562635E+03    0.40497E-03   -0.11622E-03  5296   0.110E-01    0.486E-01
DAV:  16    -0.761331510355E+03    0.52280E-04   -0.24284E-04  5424   0.492E-02    0.369E-01
DAV:  17    -0.761331462697E+03    0.47659E-04   -0.16293E-04  4768   0.414E-02    0.135E-01
DAV:  18    -0.761331473196E+03   -0.10499E-04   -0.79041E-05  5304   0.316E-02    0.139E-01
DAV:  19    -0.761331462127E+03    0.11069E-04   -0.19141E-05  2568   0.251E-02    0.117E-01
DAV:  20    -0.761331459301E+03    0.28255E-05   -0.80753E-06  2752   0.256E-02
   1 F= -.76133146E+03 E0= -.76133146E+03  d E =-.842009E-08

The lowest states of the two searches for Bi2SbW2I23, in the potential:
group  atoms  Å³/atom  meV/atom
P1        56    40.17       0.0
P1        56    40.18       0.1
P1        56    40.24       1.9
P1        56    40.20       2.6
P1        56    39.94       2.6
P1        28    40.31       2.7
P1        28    40.27       2.7
P1        56    40.99       2.9
P1        56    42.56       3.2
P1        56    40.53       3.4
P1        28    40.52       3.6
P1        28    40.32       4.1

The lowest of them:
P1; a 7.006, b 13.552, c 24.360, α 97.7, β 96.8, γ 97.6
Bi 0.037 0.190 0.878
Bi 0.137 0.783 0.566
Bi 0.055 0.704 0.377
Bi 0.677 0.104 0.183
Sb 0.783 0.681 0.868
Sb 0.803 0.190 0.374
W 0.682 0.590 0.679
W 0.407 0.289 0.611
W 0.408 0.788 0.102
W 0.160 0.284 0.065
I 0.741 0.843 0.946
I 0.172 0.302 0.796
I 0.522 0.648 0.585
I 0.594 0.243 0.704
I 0.948 0.600 0.492
I 0.041 0.693 0.674
I 0.262 0.378 0.530
I 0.586 0.742 0.746
I 0.423 0.049 0.882
I 0.419 0.576 0.864
I 0.764 0.423 0.609
I 0.454 0.956 0.651
I 0.340 0.465 0.685
I 0.837 0.906 0.561
I 0.838 0.022 0.789
I 0.959 0.576 0.945
I 0.286 0.361 0.974
I 0.167 0.995 0.720
I 0.532 0.154 0.545
I 0.856 0.512 0.765
I 0.072 0.198 0.626
I 0.231 0.854 0.857
I 0.680 0.273 0.886
I 0.702 0.342 0.448
I 0.191 0.807 0.293
I 0.478 0.184 0.067
I 0.587 0.738 0.194
I 0.947 0.119 0.002
I 0.080 0.211 0.161
I 0.273 0.887 0.024
I 0.581 0.270 0.257
I 0.436 0.566 0.377
I 0.453 0.069 0.364
I 0.764 0.913 0.101
I 0.403 0.444 0.136
I 0.312 0.953 0.179
I 0.877 0.394 0.062
I 0.826 0.543 0.280
I 0.988 0.093 0.453
I 0.303 0.867 0.469
I 0.127 0.502 0.215
I 0.512 0.647 0.034
I 0.898 0.023 0.270
I 0.067 0.693 0.112
I 0.196 0.384 0.362
I 0.700 0.788 0.380
Bi has 4 to 6 I at 2.83–3.40 Å; Sb has 3 I at 2.73–2.78 Å; W has 6 I at 2.59–2.92 Å; I–I contacts of 2.75–3.04 Å.

The lowest states of the two searches for Bi3SbW2I26, in the potential:
group  atoms  Å³/atom  meV/atom
P1        64    40.90       0.0
P1        32    40.91       0.0
P1        32    40.90       0.0
P1        64    41.05       0.4
P1        64    41.05       0.4
P1        64    41.05       0.4
P1        64    41.06       0.5
P1        64    41.04       0.5
P1        64    41.05       0.5
P1        64    41.05       0.6
P1        64    41.21       0.9
P1        32    41.21       0.9

The lowest of them:
P1; a 9.413, b 12.207, c 23.046, α 90.7, β 92.4, γ 98.3
Bi 0.736 0.973 0.277
Bi 0.986 0.722 0.028
Bi 0.233 0.475 0.779
Bi 0.282 0.794 0.501
Bi 0.484 0.225 0.528
Bi 0.033 0.044 0.752
Sb 0.775 0.291 0.002
Sb 0.524 0.541 0.251
W 0.209 0.491 0.388
W 0.464 0.243 0.140
W 0.714 0.993 0.892
W 0.959 0.741 0.640
I 0.861 0.867 0.371
I 0.498 0.020 0.354
I 0.217 0.014 0.477
I 0.936 0.452 0.401
I 0.182 0.462 0.271
I 0.210 0.713 0.370
I 0.229 0.981 0.274
I 0.819 0.578 0.250
I 0.275 0.287 0.397
I 0.157 0.934 0.041
I 0.519 0.279 0.255
I 0.772 0.304 0.129
I 0.991 0.910 0.200
I 0.108 0.615 0.122
I 0.747 0.771 0.105
I 0.467 0.756 0.228
I 0.190 0.203 0.152
I 0.435 0.213 0.022
I 0.465 0.464 0.122
I 0.477 0.731 0.025
I 0.070 0.330 0.001
I 0.527 0.037 0.148
I 0.905 0.186 0.289
I 0.771 0.029 0.006
I 0.519 0.554 0.378
I 0.740 0.162 0.450
I 0.357 0.367 0.872
I 0.994 0.521 0.856
I 0.716 0.505 0.980
I 0.441 0.953 0.903
I 0.688 0.961 0.774
I 0.715 0.214 0.874
I 0.723 0.483 0.776
I 0.338 0.083 0.753
I 0.777 0.786 0.900
I 0.654 0.438 0.540
I 0.018 0.776 0.755
I 0.271 0.803 0.631
I 0.488 0.412 0.700
I 0.610 0.119 0.621
I 0.245 0.270 0.605
I 0.966 0.264 0.728
I 0.686 0.703 0.651
I 0.935 0.711 0.522
I 0.961 0.962 0.621
I 0.976 0.233 0.525
I 0.586 0.831 0.501
I 0.025 0.536 0.649
I 0.405 0.687 0.792
I 0.267 0.526 0.503
I 0.024 0.054 0.882
I 0.240 0.659 0.950
Bi has 4 or 6 I at 2.82–3.33 Å; Sb has 6 I at 2.75–3.27 Å; W has 6 I at 2.56–2.94 Å; I–I contacts of 2.79–3.06 Å.

The lowest states of the two searches for BiSbW2I20, in the potential:
group  atoms  Å³/atom  meV/atom
P1        48    38.47       0.0
P1        48    38.46       0.2
P1        24    38.57       0.5
P1        24    38.44       5.0
P1        48    38.43       7.2
P1        48    38.55       7.3
P1        48    38.61       7.3
P-1       48    39.08      10.1
P1        24    39.07      10.1
P1        24    38.62      10.3
P1        24    38.73      11.1
P-1       48    38.49      11.3

The lowest of them:
P1; a 9.725, b 13.472, c 14.838, α 98.4, β 103.1, γ 97.4
Bi 0.366 0.695 0.364
Bi 0.366 0.703 0.881
Sb 0.632 0.297 0.119
Sb 0.636 0.298 0.627
W 0.236 0.185 0.400
W 0.792 0.812 0.099
W 0.214 0.193 0.907
W 0.774 0.818 0.605
I 0.997 0.049 0.379
I 0.911 0.761 0.257
I 0.108 0.246 0.247
I 0.007 0.961 0.120
I 0.371 0.057 0.322
I 0.635 0.937 0.169
I 0.904 0.681 0.997
I 0.099 0.324 0.007
I 0.340 0.141 0.080
I 0.674 0.863 0.428
I 0.144 0.537 0.371
I 0.727 0.252 0.298
I 0.259 0.747 0.185
I 0.841 0.461 0.125
I 0.426 0.450 0.209
I 0.675 0.560 0.350
I 0.757 0.151 0.028
I 0.267 0.855 0.468
I 0.563 0.657 0.073
I 0.447 0.340 0.433
I 0.990 0.046 0.883
I 0.896 0.754 0.755
I 0.095 0.239 0.745
I 0.007 0.954 0.623
I 0.365 0.065 0.834
I 0.635 0.945 0.680
I 0.914 0.681 0.504
I 0.097 0.320 0.502
I 0.336 0.136 0.573
I 0.664 0.863 0.923
I 0.145 0.535 0.873
I 0.733 0.256 0.805
I 0.275 0.754 0.696
I 0.845 0.457 0.627
I 0.339 0.442 0.657
I 0.583 0.554 0.798
I 0.740 0.147 0.529
I 0.234 0.857 0.970
I 0.559 0.662 0.570
I 0.440 0.346 0.933
Bi has 5 or 6 I at 2.85–3.40 Å; Sb has 5 I at 2.75–3.27 Å; W has 6 I at 2.59–2.88 Å; I–I contacts of 2.86–3.00 Å.

The lowest states of the two searches for Bi2SbWI17, in the potential:
group  atoms  Å³/atom  meV/atom
P-1       42    40.02       0.0
P1        42    39.91       0.9
P1        42    39.92       1.0
P1        42    39.90       1.6
P-1       42    39.82       1.6
P1        42    39.89       1.7
P-1       42    40.43       8.8
P1        21    40.39       9.2
P-1       42    40.60       9.2
P1        42    40.30       9.9
P1        42    40.30       9.9
P1        42    40.31      10.0

The lowest of them:
P1; a 10.594, b 11.698, c 14.685, α 75.4, β 87.6, γ 72.8
Bi 0.913 0.578 0.582
Bi 0.123 0.452 0.852
Bi 0.885 0.580 0.069
Bi 0.094 0.453 0.340
Sb 0.524 0.188 0.865
Sb 0.484 0.844 0.058
W 0.523 0.886 0.506
W 0.484 0.144 0.417
I 0.813 0.147 0.931
I 0.948 0.055 0.740
I 0.319 0.820 0.822
I 0.757 0.854 0.594
I 0.634 0.580 0.995
I 0.177 0.585 0.649
I 0.975 0.708 0.881
I 0.564 0.318 0.688
I 0.705 0.169 0.478
I 0.002 0.331 0.542
I 0.078 0.974 0.593
I 0.374 0.451 0.927
I 0.251 0.199 0.807
I 0.478 0.721 0.680
I 0.840 0.460 0.770
I 0.615 0.952 0.832
I 0.399 0.068 0.588
I 0.929 0.056 0.330
I 0.060 0.977 0.183
I 0.302 0.861 0.445
I 0.757 0.832 0.116
I 0.637 0.643 0.479
I 0.168 0.571 0.152
I 0.005 0.700 0.380
I 0.529 0.309 0.243
I 0.688 0.211 0.101
I 0.033 0.324 0.041
I 0.194 0.885 0.992
I 0.370 0.388 0.444
I 0.249 0.177 0.329
I 0.444 0.713 0.235
I 0.831 0.446 0.272
I 0.608 0.962 0.335
I 0.393 0.079 0.090
Bi has 6 I at 2.92–3.24 Å; Sb has 4 I at 2.75–3.12 Å; W has 6 I at 2.66–2.90 Å; I–I contacts of 2.73–2.94 Å; W–W contacts of 2.88 Å.

The lowest states of the two searches for BiSbWI14, in the potential:
group  atoms  Å³/atom  meV/atom
P1        34    41.38       0.0
P1        34    40.03       1.3
P1        34    40.06       1.4
P1        34    40.09       1.4
P1        34    40.10       1.8
P1        34    40.10       1.9
P1        34    40.14       2.1
P1        34    41.42       2.4
P1        34    41.09       2.7
P1        34    41.07       2.7
P1        34    41.41       2.9
P1        34    41.45       3.8

The lowest of them:
P1; a 7.098, b 7.143, c 31.971, α 91.2, β 92.8, γ 119.5
Bi 0.769 0.073 0.549
Bi 0.101 0.737 0.549
Sb 0.662 0.827 0.879
Sb 0.208 0.317 0.222
W 0.385 0.349 0.347
W 0.484 0.799 0.753
I 0.739 0.717 0.489
I 0.089 0.390 0.490
I 0.413 0.063 0.490
I 0.339 0.894 0.958
I 0.703 0.500 0.914
I 0.611 0.825 0.010
I 0.009 0.779 0.064
I 0.256 0.318 0.091
I 0.069 0.052 0.390
I 0.710 0.362 0.390
I 0.376 0.671 0.389
I 0.046 0.161 0.917
I 0.014 0.333 0.296
I 0.824 0.984 0.184
I 0.329 0.030 0.291
I 0.782 0.421 0.608
I 0.456 0.742 0.607
I 0.133 0.096 0.608
I 0.243 0.509 0.810
I 0.495 0.477 0.711
I 0.160 0.785 0.711
I 0.529 0.251 0.143
I 0.802 0.094 0.711
I 0.542 0.116 0.810
I 0.856 0.813 0.805
I 0.166 0.645 0.187
I 0.629 0.636 0.290
I 0.859 0.364 0.036
Bi has 6 I at 3.04–3.07 Å; Sb has 3 I at 2.75–2.81 Å; W has 6 I at 2.57–3.00 Å; I–I contacts of 2.72 Å.

The lowest states of the two searches for Bi2Sb2WI22, in the potential:
group  atoms  Å³/atom  meV/atom
P-1       27    41.05       0.0
P-1       54    41.06       0.0
P1        27    40.74       0.4
P1        27    40.82       0.4
P1        27    40.53       0.7
P1        27    40.33       0.8
P1        27    40.32       0.8
P1        27    40.34       0.9
P1        54    42.09       1.2
P1        54    41.22       1.5
P1        27    40.69       2.0
P1        54    41.98       2.8

The lowest of them:
P1; a 6.901, b 13.093, c 13.115, α 108.4, β 95.5, γ 95.7
Bi 0.025 0.089 0.863
Bi 0.010 0.932 0.122
Sb 0.226 0.364 0.147
Sb 0.807 0.657 0.839
W 0.517 0.510 0.493
I 0.319 0.878 0.259
I 0.372 0.683 0.476
I 0.663 0.337 0.511
I 0.715 0.143 0.727
I 0.695 0.699 0.052
I 0.167 0.384 0.393
I 0.310 0.092 0.088
I 0.877 0.450 0.819
I 0.221 0.941 0.715
I 0.197 0.750 0.921
I 0.646 0.475 0.299
I 0.753 0.942 0.523
I 0.725 0.928 0.898
I 0.339 0.322 0.935
I 0.213 0.251 0.633
I 0.156 0.571 0.168
I 0.814 0.079 0.271
I 0.837 0.270 0.065
I 0.281 0.079 0.463
I 0.867 0.637 0.594
I 0.822 0.769 0.354
I 0.387 0.545 0.688
Bi has 5 I at 2.83–3.37 Å; Sb has 5 I at 2.73–3.27 Å; W has 6 I at 2.63–2.75 Å; I–I contacts of 2.74–3.16 Å.
